# Excerpts of the magnetic runs: CrGaPRu3O9 (part 2 of 3)

These runs are our DFT code's, and start from VASP's structure. Unless another functional is named they are based on r²SCAN, with a Hubbard U where the polymorph has one.

The nominal charges in CrGaPRu3O9 are Cr +3, Ga +3, P +3, Ru +3 and O -2.


Our DFT code, HSE06, polymorph S32, the lowest order, run in supercell 100/020/001
Crystal: 60 atoms, lattice volume = 624.256 Å³
Magnetization: 8.0000 μB (272.0000 up, 264.0000 down)
Absolute magnetization: 24.0207 μB (∫|ρ↑−ρ↓|, with the PAW one-centre terms)
E sigma→0 (E₀):  -122646.261825 eV

Our DFT code, HSE06, polymorph S32, a rival (duududduudduduud in 100/020/001), run in supercell 100/020/001
Crystal: 60 atoms, lattice volume = 624.256 Å³
Magnetization: 0.0000 μB (268.0000 up, 268.0000 down)
Absolute magnetization: 23.9659 μB (∫|ρ↑−ρ↓|, with the PAW one-centre terms)
E sigma→0 (E₀):  -122646.265556 eV

That rival above the lowest order, polymorph S32. It is the closest among the orders that fit one supercell with the lowest, kept their moments before the hybrid and differ from it in the fitted pairs' alignments. The hybrid's difference is rounded to a hundredth of a meV
functional  meV a primitive cell
r²SCAN+U    1.076
HSE06       -1.870

Classical Monte Carlo on the fitted couplings, without anisotropy, polymorph S32. Those that aren't determined keep the damped fit's own values. The order parameter m is the root of the spins' share in their strongest wavevector, and the other columns are the largest cell's. χ is from the net moment's mean square with nothing subtracted, so in a cell with a net moment it grows with the cell
T (K)  m, 512 spins  m, 1152 spins  m, 3840 spins  C (k_B a spin)  χ (μB/T a spin)  net moment / saturation  wavevector
7.28   0.851         0.844          0.836          1.13            0.00661          0.006                    0 0.5 0
9.66   0.805         0.793          0.779          1.21            0.0063           0.007                    0 0.5 0
11.9   0.760         0.746          0.737          1.16            0.00722          0.008                    0 0.5 0
15.8   0.680         0.658          0.634          0.94            0.0063           0.009                    0 0.5 0
20     0.574         0.541          0.535          1.02            0.00696          0.011                    0 0.5 0
26     0.346         0.272          0.183          0.92            0.00821          0.013                    0 0.5 0
34.5   0.265         0.193          0.118          0.67            0.00708          0.014                    0 0.375 0
45.8   0.243         0.172          0.102          0.66            0.00566          0.015                    0.1 0.5 0
56.6   0.231         0.163          0.096          0.56            0.00482          0.015                    0 0.375 0

Peaks in that Monte Carlo, polymorph S32
spins  peak of m's variance (K)  maximum of smoothed C (K)  its height (k_B a spin)
512    25.43                     14.8                       1.16
1152   23.85                     22.6                       1.20
3840   23.62                     6.78                       1.19
peak of m's variance for 8 sets of couplings drawn from the fit's errors, each cooled through half as many temperatures, 512 spins (K): 28.4, 55.0, 61.76, 40.56, 43.6, 36.29, 49.17, 34.54
their standard deviation (K): 11.13
m at the lowest temperature (2 K), from the smallest cell to the largest: 0.959, 0.957, 0.953
the largest cell's strongest wavevector at the 36 temperatures below the peak: 0 0.5 0 at 36
its highest m there: 0.953

The lowest order after its own relaxation in r²SCAN+U+D4, polymorph S32
state         atoms  volume (Å³ an atom)  space group  E (eV)        gap (eV)  moments (μB)
lowest order  30     10.388               P-1          -61428.64918  2.338     Cr +2.39,+2.39 Ru -0.62,-0.62,+0.63,+0.63,-0.61,-0.61



Our DFT code, the lowest of the runs with spin–orbit coupling, polymorph S32. Fully relativistic potentials give this energy a zero of its own.
  R²SCAN+U gives a shell that isn't half full too little orbital moment, in an f shell by several times, so its orbital and total
  moments here are unreliable
Magnetization: |M| = 4.0055 μB,  M = (-1.4306, +1.7252, -3.3198) μB
E sigma→0 (E₀):  -61378.275454 eV
--- Hubbard shell moments (per corrected site; Tr N in electrons; μ in μ_B) ---
  shell 0 (Cr): Tr N=4.2042  μ_S=(-1.0354, +1.2529, -2.3985)  μ_L=(+0.0093, -0.0113, +0.0243)  μ=(-1.0261, +1.2416, -2.3743)
  shell 1 (Cr): Tr N=4.2042  μ_S=(-1.0354, +1.2529, -2.3985)  μ_L=(+0.0093, -0.0113, +0.0243)  μ=(-1.0261, +1.2416, -2.3743)
  shell 2 (Ru): Tr N=6.4416  μ_S=(+0.3188, -0.3837, +0.7290)  μ_L=(+0.0402, -0.0831, +0.0643)  μ=(+0.3590, -0.4668, +0.7933)
  shell 3 (Ru): Tr N=6.4416  μ_S=(+0.3188, -0.3837, +0.7290)  μ_L=(+0.0402, -0.0831, +0.0643)  μ=(+0.3590, -0.4668, +0.7933)
  shell 4 (Ru): Tr N=6.4395  μ_S=(-0.3158, +0.3855, -0.7360)  μ_L=(-0.0523, +0.0786, -0.0710)  μ=(-0.3681, +0.4642, -0.8070)
  (the other shells' lines are left out)



Our DFT code, high-frequency dielectric tensor by linear response in HSE06, polymorph S32, and the hybrid's share of exact exchange
  7.476   -0.016    0.142
 -0.016    5.563   -0.439
  0.142   -0.439    6.190
3 / trace = 3 / 19.229 = 0.156
Our DFT code warned that the k-mesh looks too coarse for this response.

On the structure relaxed in r2SCAN+EpsX+D4, polymorph S32 (30 atoms, P-1, 10.08 Å³ an atom). The gaps are between the points of a coarse k-mesh, and so are upper limits
method and order                E (eV)        gap (eV)  net moment (μB)  moments (μB)
r2SCAN+EpsX+D4, lowest order    -61433.95799  1.632     4.0              Cr +2.33,+2.33 Ru -0.42,-0.42,+0.42,+0.42,-0.56,-0.56
r2SCAN+EpsX+D4, parallel spins  -61433.17363  1.308     12.0             O |m| 0.00 to 0.11 Cr +2.34,+2.34 Ru +0.59,+0.59,+0.76,+0.76,+0.62,+0.62
HSE06+D4, lowest order          -61331.97441  1.416     4.0              Cr +2.32,+2.32 Ru -0.40,-0.40,+0.41,+0.41,-0.55,-0.55

The lowest order's own cell after that relaxation, and its moments over 0.3 μB, polymorph S32
a =   5.7417   0.0161   0.0019  (Å; length 5.742)
b =  -2.8443   6.3765   0.0188  (Å; length 6.982)
c =  -1.5122  -2.5968   8.2409  (Å; length 8.772)
element  fractional position   moment (μB)
Cr       0.7424 0.0011 0.4943  +2.33
Cr       0.2580 0.9991 0.5051  +2.33
Ru       0.9311 0.4959 0.1693  -0.41
Ru       0.0693 0.5043 0.8301  -0.41
Ru       0.5881 0.4817 0.8339  +0.42
Ru       0.4122 0.5184 0.1655  +0.42
Ru       0.6457 0.9883 0.8544  -0.56
Ru       0.3547 0.0119 0.1450  -0.56

Starting structure, polymorph S33, as r²SCAN+rVV10 relaxed it
atoms  volume (Å³ an atom)
60     10.085

Our DFT code, linear response in r²SCAN+U, polymorph S33, in a first state, with U in = Cr 4.0 eV, Ru 4.0 eV, cell repeated 1×1×1
Crystal: 60 atoms, lattice volume = 605.075 Å³
Cr (atom 40 and its equivalents): n₀ = 4.2090, χ₀ = -0.1994 eV⁻¹, χ = -0.1152 eV⁻¹, U = 3.661 eV
Cr (atom 41 and its equivalents): n₀ = 4.2129, χ₀ = -0.2006 eV⁻¹, χ = -0.1155 eV⁻¹, U = 3.673 eV
Cr (atom 42 and its equivalents): n₀ = 4.2126, χ₀ = -0.2006 eV⁻¹, χ = -0.1155 eV⁻¹, U = 3.670 eV
Cr (atom 43 and its equivalents): n₀ = 4.2065, χ₀ = -0.1992 eV⁻¹, χ = -0.1151 eV⁻¹, U = 3.665 eV
Ru (atom 48 and its equivalents): n₀ = 6.1890, χ₀ = -0.2735 eV⁻¹, χ = -0.1375 eV⁻¹, U = 3.590 eV
Ru (atom 49 and its equivalents): n₀ = 6.0256, χ₀ = -0.2417 eV⁻¹, χ = -0.1455 eV⁻¹, U = 2.672 eV
Ru (atom 50 and its equivalents): n₀ = 6.0843, χ₀ = -0.2590 eV⁻¹, χ = -0.1489 eV⁻¹, U = 2.770 eV
Ru (atom 51 and its equivalents): n₀ = 6.0055, χ₀ = -0.2424 eV⁻¹, χ = -0.1467 eV⁻¹, U = 2.652 eV
(the other sites' lines are left out, though they count in each element's mean)

Our DFT code, linear response in r²SCAN+U, polymorph S33, in the lowest state of an earlier search, with U in = Cr 3.67 eV, Ru 3.48 eV, cell repeated 1×1×1
Crystal: 60 atoms, lattice volume = 605.075 Å³
Cr (atom 40 and its equivalents): n₀ = 4.2119, χ₀ = -0.2027 eV⁻¹, χ = -0.1161 eV⁻¹, U = 3.677 eV
Cr (atom 41 and its equivalents): n₀ = 4.2138, χ₀ = -0.2027 eV⁻¹, χ = -0.1161 eV⁻¹, U = 3.674 eV
Cr (atom 42 and its equivalents): n₀ = 4.2138, χ₀ = -0.2026 eV⁻¹, χ = -0.1162 eV⁻¹, U = 3.670 eV
Cr (atom 43 and its equivalents): n₀ = 4.2111, χ₀ = -0.2026 eV⁻¹, χ = -0.1161 eV⁻¹, U = 3.673 eV
Ru (atom 48 and its equivalents): n₀ = 6.4404, χ₀ = -0.3213 eV⁻¹, χ = -0.1460 eV⁻¹, U = 3.739 eV
Ru (atom 49 and its equivalents): n₀ = 6.5994, χ₀ = -0.4568 eV⁻¹, χ = -0.1500 eV⁻¹, U = 4.338 eV
Ru (atom 50 and its equivalents): n₀ = 6.5870, χ₀ = -0.4393 eV⁻¹, χ = -0.1504 eV⁻¹, U = 4.227 eV
Ru (atom 51 and its equivalents): n₀ = 6.5572, χ₀ = -0.4676 eV⁻¹, χ = -0.1532 eV⁻¹, U = 4.227 eV
(the other sites' lines are left out, though they count in each element's mean)

Our DFT code, linear response in r²SCAN+U, polymorph S33, in the lowest state of the search below, with U in = Cr 3.67 eV, Ru 4.05 eV, cell repeated 1×1×1
Crystal: 60 atoms, lattice volume = 605.075 Å³
The response gave no U.



Occupation-matrix control in r²SCAN+U, polymorph S33, Cr with 3 electrons: 12 of 12 starts converged (the shell has 10 high-spin fillings), and the lowest 10 are listed
start                  above lowest (eV an ion)  gap (eV)  moments (μB)
↑ z2 xz xy, ↓ none     0.0000                    1.56      Cr |m| 2.37 to 2.37 Ru |m| 0.47 to 0.81
↑ z2 yz xy, ↓ none     0.0000                    1.56      Cr |m| 2.37 to 2.37 Ru |m| 0.47 to 0.81
↑ z2 xz x2-y2, ↓ none  0.0000                    1.56      Cr |m| 2.37 to 2.37 Ru |m| 0.47 to 0.81
↑ z2 x2-y2 xy, ↓ none  0.0000                    1.56      Cr |m| 2.37 to 2.37 Ru |m| 0.47 to 0.81
↑ z2 yz x2-y2, ↓ none  0.0001                    1.56      Cr |m| 2.37 to 2.37 Ru |m| 0.47 to 0.81
↑ xz yz xy, ↓ none     0.0504                    1.33      Cr |m| 2.37 to 2.37 Ru |m| 0.00 to 0.79
↑ z2 xz yz, ↓ none     0.0504                    1.32      Cr |m| 2.37 to 2.37 Ru |m| 0.00 to 0.79
↑ xz yz x2-y2, ↓ none  0.0504                    1.32      Cr |m| 2.37 to 2.37 Ru |m| 0.00 to 0.79
↑ xz x2-y2 xy, ↓ none  0.0504                    1.32      Cr |m| 2.37 to 2.37 Ru |m| 0.00 to 0.79
↑ yz x2-y2 xy, ↓ none  0.0504                    1.32      Cr |m| 2.37 to 2.37 Ru |m| 0.00 to 0.79

Occupation-matrix control in r²SCAN+U, polymorph S33, Ru with 5 electrons: 5 of 5 starts converged (the shell has 1 high-spin filling), and the lowest 5 are listed. Heights are counted from the state that the search began with, which lies below them all
start                        above lowest (eV an ion)  gap (eV)  moments (μB)
↑ xz yz xy, ↓ xz xy          0.0189                    1.45      O |m| 0.00 to 0.11 Cr |m| 2.37 to 2.37 Ru |m| 0.49 to 0.82
↑ xz yz xy, ↓ yz xy          0.0258                    1.19      Cr |m| 2.37 to 2.37 Ru |m| 0.53 to 0.81
↑ z2 xz yz xy, ↓ yz          0.2031                    0.54      O |m| 0.00 to 0.13 Cr |m| 2.37 to 2.37 Ru |m| 0.55 to 1.90
↑ z2 xz yz xy, ↓ xy          0.5702                    0.24      O |m| 0.00 to 0.25 Cr |m| 2.37 to 2.38 Ru |m| 0.58 to 2.75
↑ z2 xz yz x2-y2 xy, ↓ none  0.9693                    0.23      O |m| 0.00 to 0.27 Cr |m| 2.38 to 2.38 Ru |m| 0.70 to 3.00

U-ramping in r²SCAN+U, polymorph S33
share of U  E (eV)         gap (eV)
0           -122885.08912  0.179
0.1         -122880.64992  0.294
0.2         -122876.2735   0.401
0.4         -122867.6771   0.579
0.6         -122859.26212  0.722
0.8         -122851.00709  0.822
1           -122842.89949  0.881

The routes to the ground state at that U, polymorph S33. Each is named for its start, which the run is free to leave. The fillings tried have the nominal charge's count of electrons, or one within an electron of it. Where none of them beat the state that the search began with, an element's lowest filling is that state's
route                          E (eV)         gap (eV)  moments (μB)
lowest of all                  -122844.49253  1.71      Cr -2.35,+2.35,-2.35,+2.36 Ru |m| 0.47 to 0.64
each element's lowest filling  -122843.21557  1.324     Cr +2.37,+2.37,+2.37,+2.37 Ru |m| 0.00 to 0.79
Our code's search              -122844.49253  1.71      Cr -2.35,+2.35,-2.35,+2.36 Ru |m| 0.47 to 0.64
U-ramping                      -122842.89949  0.881     Cr +2.37,+2.37,+2.37,+2.37 Ru |m| 0.00 to 0.65

Unlike fillings after relaxation of the cell and atoms in r²SCAN+U+D4, polymorph S33. The spin orders are calculated on filling 1
state                      atoms  volume (Å³ an atom)  space group  E (eV)         gap (eV)  moments (μB)
filling 1                  60     10.411               P1           -122853.18246  2.009     Cr +2.39,+2.38,+2.39,+2.39 Ru |m| 0.63 to 0.71
filling 2                  60     10.416               P1           -122853.17007  2.026     Cr +2.39,+2.38,+2.40,+2.39 Ru |m| 0.66 to 0.71
filling 3 (stopped short)  60     10.085               P1           -122838.69657  0.266     O |m| 0.00 to 0.27 Cr +2.36,+2.38,+2.36,+2.39 Ru |m| 0.69 to 3.02

The same in HSE06+D4, polymorph S33
state      E (eV)         gap (eV)  moments (μB)
filling 1  -122662.08471  1.448     Cr +2.38,+2.37,+2.38,+2.37 Ru |m| 0.56 to 0.73
filling 2  -122661.9645   1.299     Cr +2.38,+2.37,+2.38,+2.37 Ru |m| 0.60 to 0.72

The primitive cell to which the supercells and wavevectors below refer, and its spins, polymorph S33
a =   7.0468  -0.0323  -0.1407  (Å; length 7.048)
b =   3.0241   8.2337  -0.0657  (Å; length 8.772)
c =   2.1767  -0.3874  10.7048  (Å; length 10.931)
element  fractional position   moment (μB)
Cr       0.8700 0.0038 0.1202  +2.39
Cr       0.1241 0.9940 0.8608  +2.38
Cr       0.3706 0.0038 0.6189  +2.39
Cr       0.6234 0.9948 0.3609  +2.39
Ru       0.7009 0.3314 0.7814  +0.70
Ru       0.2886 0.6702 0.2026  +0.67
Ru       0.5257 0.6744 0.9404  -0.64
Ru       0.4675 0.3283 0.0346  +0.66
Ru       0.8197 0.6395 0.1666  +0.66
Ru       0.1800 0.3542 0.8152  +0.66
Ru       0.2038 0.3328 0.2805  +0.70
Ru       0.7867 0.6686 0.7028  +0.66
Ru       0.0225 0.6690 0.4446  +0.71
Ru       0.9694 0.3347 0.5378  +0.67
Ru       0.3124 0.6424 0.6644  +0.66
Ru       0.6802 0.3566 0.3149  +0.66

Collinear spin orders in r²SCAN+U, polymorph S33: the lowest 14 of 29, each against parallel spins in its own supercell (rows of the matrix on the primitive cell)
supercell    spins                             above parallel (meV a primitive cell)  gap (eV)
100/010/001  duudduduudduuddu                  -380.302                               2.17
101/011/002  uudduddduuuddddddduuduuuddduuuuu  -372.259                               2.33
100/010/001  dddddduuuudduuuu                  -334.300                               2.07
100/010/001  dddddddduududduu                  -317.455                               1.98
100/010/001  dddduuuuuuuuduuu                  -295.333                               2.15
101/011/002  uudduudduudddudddduuuuuuddduuuuu  -283.173                               2.17
101/011/002  uudddddduudddddddduuuuuudduuuuuu  -265.365                               2.27
100/010/001  dddddduududduuuu                  -263.743                               2.10
100/010/001  uddudududuududud                  -252.726                               2.19
100/010/001  uduuuduudududuud                  -239.828                               2.24
100/010/001  ddddududduudduud                  -235.823                               2.15
100/010/001  ddduduuduuududud                  -234.620                               2.08
100/010/001  dududuudduuduuud                  -220.883                               2.03
100/010/001  ududdduuuddduudd                  -211.771                               2.23

The order that is called the lowest from here on, polymorph S33
duudduduudduuddu in 100/010/001

Orders of polymorph S33 that are left out of that ranking and of the fit
supercell    spins                             above parallel (meV a primitive cell)  why
100/010/001  uuduudduududduud                  -200.976                               A shell's filling changed, in it or in its cell's parallel start.
100/010/001  duduudduduuddudu                  -181.415                               A shell's filling changed, in it or in its cell's parallel start.
100/010/001  uuuuduudududdudu                  -259.734                               A shell's filling changed, in it or in its cell's parallel start.
100/010/001  ududuuuuuudddddd                  -236.554                               A shell's filling changed, in it or in its cell's parallel start.
100/010/001  uduudddduuuuuudd                  -279.555                               A shell's filling changed, in it or in its cell's parallel start.
100/010/001  uudddddddduuuudd                  -246.166                               A shell's filling changed, in it or in its cell's parallel start.
101/011/002  ududddduuddduuddduduuuddduuududd  -297.788                               A shell's filling changed, in it or in its cell's parallel start.
100/010/001  duududduudduuddu                  -435.347                               A shell's filling changed, in it or in its cell's parallel start.
101/011/002  uudduudduuuudddddduudduudddduuuu  -386.705                               A shell's filling changed, in it or in its cell's parallel start.







The lowest order after its own relaxation in r²SCAN+U+D4, polymorph S33
state         atoms  volume (Å³ an atom)  space group  E (eV)         gap (eV)  moments (μB)
lowest order  60     10.404               P1           -122853.58043  2.174     Cr -2.38,+2.38,+2.38,-2.38 Ru |m| 0.60 to 0.71



Our DFT code, the lowest of the runs with spin–orbit coupling, polymorph S33. Fully relativistic potentials give this energy a zero of its own.
  R²SCAN+U gives a shell that isn't half full too little orbital moment, in an f shell by several times, so its orbital and total
  moments here are unreliable
Magnetization: |M| = 0.0109 μB,  M = (+0.0046, -0.0053, -0.0084) μB
E sigma→0 (E₀):  -122752.845900 eV
--- Hubbard shell moments (per corrected site; Tr N in electrons; μ in μ_B) ---
  shell 0 (Cr): Tr N=4.2033  μ_S=(-1.6237, -2.3587, +0.4075)  μ_L=(+0.0148, +0.0240, -0.0040)  μ=(-1.6089, -2.3348, +0.4035)
  shell 1 (Cr): Tr N=4.2043  μ_S=(+1.6229, +2.3578, -0.4074)  μ_L=(-0.0146, -0.0241, +0.0040)  μ=(+1.6083, +2.3337, -0.4034)
  shell 2 (Cr): Tr N=4.2057  μ_S=(+1.6218, +2.3558, -0.4071)  μ_L=(-0.0148, -0.0244, +0.0041)  μ=(+1.6070, +2.3314, -0.4030)
  shell 3 (Cr): Tr N=4.2049  μ_S=(-1.6227, -2.3574, +0.4072)  μ_L=(+0.0149, +0.0245, -0.0041)  μ=(-1.6079, -2.3329, +0.4032)
  shell 4 (Ru): Tr N=6.4235  μ_S=(-0.5113, -0.7468, +0.1248)  μ_L=(-0.0891, -0.0670, +0.0060)  μ=(-0.6005, -0.8138, +0.1308)
  (the other shells' lines are left out)



Our DFT code, high-frequency dielectric tensor by linear response in HSE06, polymorph S33, and the hybrid's share of exact exchange
  5.895    0.367   -0.518
  0.367    6.233    0.245
 -0.518    0.245    7.247
3 / trace = 3 / 19.375 = 0.155
Our DFT code warned that the k-mesh looks too coarse for this response.

On the structure relaxed in r2SCAN+EpsX+D4, polymorph S33 (60 atoms, P1, 10.01 Å³ an atom). The gaps are between the points of a coarse k-mesh, and so are upper limits
method and order                E (eV)         gap (eV)  net moment (μB)  moments (μB)
r2SCAN+EpsX+D4, lowest order    -122867.82565  1.555     0.0              Cr -2.32,+2.32,+2.32,-2.32 Ru |m| 0.03 to 0.78
r2SCAN+EpsX+D4, parallel spins  -122867.20987  1.465     20.0             O |m| 0.00 to 0.11 Cr +2.34,+2.34,+2.34,+2.34 Ru |m| 0.03 to 0.79
HSE06+D4, lowest order          -122663.33558  1.39      0.0              Cr -2.32,+2.32,+2.31,-2.32 Ru |m| 0.02 to 0.77
runs in which some moments turned over or changed size, to under a third, and which so ended in another state than they started in: that relaxation
the run started with parallel spins ended with some of them reversed

The lowest order's own cell after that relaxation, and its moments over 0.3 μB, polymorph S33. Some moments turned over or were lost in that relaxation, so this is no longer the lowest order
a =   7.0099  -0.0077  -0.0399  (Å; length 7.010)
b =   3.0365   8.1873  -0.0246  (Å; length 8.732)
c =   2.3116  -0.3802  10.4475  (Å; length 10.707)
element  fractional position   moment (μB)
Cr       0.8698 0.0050 0.1200  -2.32
Cr       0.1248 0.9933 0.8605  +2.32
Cr       0.3698 0.0043 0.6189  +2.32
Cr       0.6243 0.9942 0.3609  -2.32
Ru       0.7016 0.3283 0.7802  -0.55
Ru       0.2877 0.6734 0.2058  +0.48
Ru       0.8252 0.6397 0.1646  +0.58
Ru       0.1765 0.3546 0.8177  -0.57
Ru       0.0328 0.6638 0.4420  +0.78
Ru       0.9659 0.3346 0.5386  -0.68
Ru       0.3096 0.6422 0.6620  -0.54
Ru       0.6830 0.3566 0.3172  +0.55

Our DFT code, HSE06+D4, polymorph S33: the lowest order once more, with slower mixing and whole bands filled, since none of the final hybrid runs ended in it. It is on the structure that r²SCAN+U+D4 relaxed, at 500 eV and on a 2×2×1 k-mesh
Crystal: 60 atoms, lattice volume = 624.215 Å³
Magnetization: 0.0000 μB (268.0000 up, 268.0000 down)
Absolute magnetization: 24.0010 μB (∫|ρ↑−ρ↓|, with the PAW one-centre terms)
E sigma→0 (E₀):  -122662.816654 eV
gap on that mesh (eV): 1.593
element  moment in r²SCAN+U (μB)  in HSE06 (μB)
Cr       -2.38                    -2.36
Cr       +2.38                    +2.36
Cr       +2.38                    +2.36
Cr       -2.38                    -2.36
Ru       -0.64                    -0.59
Ru       +0.66                    +0.57
Ru       -0.64                    -0.57
Ru       +0.63                    +0.55
Ru       +0.62                    +0.58
Ru       -0.61                    -0.57
Ru       -0.63                    -0.57
Ru       +0.66                    +0.60
Ru       +0.71                    +0.74
Ru       -0.71                    -0.70
Ru       -0.60                    -0.56
Ru       +0.61                    +0.56

Starting structure, polymorph S34, as r²SCAN+rVV10 relaxed it
atoms  volume (Å³ an atom)
30     10.121

Our DFT code, linear response in r²SCAN+U, polymorph S34, in a first state, with U in = Cr 4.0 eV, Ru 4.0 eV, cell repeated 2×1×1
Crystal: 60 atoms, lattice volume = 607.290 Å³
Cr (atom 20 and its equivalents): n₀ = 4.2242, χ₀ = -0.2039 eV⁻¹, χ = -0.1156 eV⁻¹, U = 3.742 eV
Cr (atom 21 and its equivalents): n₀ = 4.2258, χ₀ = -0.2013 eV⁻¹, χ = -0.1153 eV⁻¹, U = 3.703 eV
Ru (atom 24 and its equivalents): n₀ = 6.4009, χ₀ = -0.3158 eV⁻¹, χ = -0.1393 eV⁻¹, U = 3.978 eV
Ru (atom 25 and its equivalents): n₀ = 6.3446, χ₀ = -0.3419 eV⁻¹, χ = -0.1458 eV⁻¹, U = 3.834 eV
Ru (atom 26 and its equivalents): n₀ = 6.1717, χ₀ = -0.3086 eV⁻¹, χ = -0.1395 eV⁻¹, U = 3.819 eV
Ru (atom 27 and its equivalents): n₀ = 6.0247, χ₀ = -0.2395 eV⁻¹, χ = -0.1444 eV⁻¹, U = 2.670 eV
Ru (atom 28 and its equivalents): n₀ = 6.5876, χ₀ = -0.2865 eV⁻¹, χ = -0.1353 eV⁻¹, U = 3.900 eV
Ru (atom 29 and its equivalents): n₀ = 6.5970, χ₀ = -0.2902 eV⁻¹, χ = -0.1350 eV⁻¹, U = 3.955 eV

Our DFT code, linear response in r²SCAN+U, polymorph S34, in the lowest state of the search below, with U in = Cr 3.72 eV, Ru 3.69 eV, cell repeated 2×1×1
Crystal: 60 atoms, lattice volume = 607.290 Å³
Cr (atom 20 and its equivalents): n₀ = 4.2204, χ₀ = -0.2029 eV⁻¹, χ = -0.1155 eV⁻¹, U = 3.725 eV
Cr (atom 21 and its equivalents): n₀ = 4.2247, χ₀ = -0.2024 eV⁻¹, χ = -0.1153 eV⁻¹, U = 3.727 eV
Ru (atom 24 and its equivalents): n₀ = 6.5207, χ₀ = -0.4528 eV⁻¹, χ = -0.1510 eV⁻¹, U = 4.225 eV
Ru (atom 25 and its equivalents): n₀ = 6.5560, χ₀ = -0.4375 eV⁻¹, χ = -0.1491 eV⁻¹, U = 4.254 eV
Ru (atom 26 and its equivalents): n₀ = 6.5476, χ₀ = -0.4289 eV⁻¹, χ = -0.1488 eV⁻¹, U = 4.223 eV
Ru (atom 27 and its equivalents): n₀ = 6.5455, χ₀ = -0.4284 eV⁻¹, χ = -0.1488 eV⁻¹, U = 4.189 eV
Ru (atom 28 and its equivalents): n₀ = 6.5858, χ₀ = -0.2895 eV⁻¹, χ = -0.1362 eV⁻¹, U = 3.889 eV
Ru (atom 29 and its equivalents): n₀ = 6.5816, χ₀ = -0.2996 eV⁻¹, χ = -0.1372 eV⁻¹, U = 3.941 eV

U by element, polymorph S34. The U used comes from the state before the last search, as the mean over that element's sites, and the last column is how far it moves when recalculated in that search's lowest state
element  U used (eV)  from             change (eV)
Cr       3.72         linear response  0.01
Ru       3.69         linear response  0.43

Occupation-matrix control in r²SCAN+U, polymorph S34, Cr with 3 electrons: 12 of 12 starts converged (the shell has 10 high-spin fillings), and the lowest 10 are listed
start                  above lowest (eV an ion)  gap (eV)  moments (μB)
↑ xz yz, ↓ yz          0.0000                    0.52      O |m| 0.00 to 0.14 Cr +2.37,+0.83 Ru |m| 0.60 to 2.16
↑ xz yz xy, ↓ none     0.5129                    0.30      O |m| 0.00 to 0.20 Cr +2.39,+2.39 Ru |m| 0.66 to 2.97
↑ z2 xz yz, ↓ none     0.5129                    0.29      O |m| 0.00 to 0.20 Cr +2.39,+2.39 Ru |m| 0.66 to 2.97
↑ z2 xz xy, ↓ none     0.5129                    0.29      O |m| 0.00 to 0.20 Cr +2.39,+2.39 Ru |m| 0.66 to 2.97
↑ z2 yz xy, ↓ none     0.5129                    0.27      O |m| 0.00 to 0.20 Cr +2.39,+2.39 Ru |m| 0.66 to 2.97
↑ xz yz x2-y2, ↓ none  0.5129                    0.28      O |m| 0.00 to 0.20 Cr +2.39,+2.39 Ru |m| 0.66 to 2.97
↑ xz x2-y2 xy, ↓ none  0.5129                    0.29      O |m| 0.00 to 0.20 Cr +2.39,+2.39 Ru |m| 0.66 to 2.97
↑ yz x2-y2 xy, ↓ none  0.5129                    0.29      O |m| 0.00 to 0.20 Cr +2.39,+2.39 Ru |m| 0.66 to 2.97
↑ z2 xz x2-y2, ↓ none  0.5129                    0.29      O |m| 0.00 to 0.20 Cr +2.39,+2.39 Ru |m| 0.66 to 2.97
↑ z2 yz x2-y2, ↓ none  0.5129                    0.27      O |m| 0.00 to 0.20 Cr +2.39,+2.39 Ru |m| 0.66 to 2.97

Occupation-matrix control in r²SCAN+U, polymorph S34, Ru with 5 electrons: 5 of 5 starts converged (the shell has 1 high-spin filling), and the lowest 5 are listed
start                        above lowest (eV an ion)  gap (eV)  moments (μB)
↑ xz yz xy, ↓ yz xy          0.0000                    1.80      O |m| 0.00 to 0.10 Cr +2.37,+2.37 Ru |m| 0.51 to 0.84
↑ xz yz xy, ↓ xz xy          0.0000                    1.80      O |m| 0.00 to 0.10 Cr +2.37,+2.37 Ru |m| 0.51 to 0.84
↑ z2 xz yz xy, ↓ yz          0.3586                    0.58      O |m| 0.00 to 0.14 Cr +2.37,+2.38 Ru |m| 0.66 to 1.88
↑ z2 xz yz xy, ↓ xy          0.5770                    0.57      O |m| 0.00 to 0.14 Cr +2.38,+2.38 Ru |m| 0.66 to 2.06
↑ z2 xz yz x2-y2 xy, ↓ none  0.7443                    0.29      O |m| 0.00 to 0.20 Cr +2.39,+2.39 Ru |m| 0.66 to 2.97

U-ramping in r²SCAN+U, polymorph S34
share of U  E (eV)        gap (eV)
0           -61442.51582  0.376
0.1         -61440.46119  0.545
0.2         -61438.43268  0.71
0.4         -61434.4424   0.948
0.6         -61430.52897  1.09
0.8         -61426.68349  1.212
1           -61422.90071  1.315

The routes to the ground state at that U, polymorph S34. Each is named for its start, which the run is free to leave. The fillings tried have the nominal charge's count of electrons, or one within an electron of it. Where none of them beat the state that the search began with, an element's lowest filling is that state's
route                          E (eV)        gap (eV)  moments (μB)
lowest of all                  -61423.41969  2.006     Cr +2.36,+2.36 Ru +0.51,+0.45,-0.44,-0.49,-0.60,-0.61
each element's lowest filling  -61421.47048  1.798     O |m| 0.00 to 0.10 Cr +2.37,+0.82 Ru +0.84,+0.80,+0.50,+0.53,+0.65,+0.65
Our code's search              -61423.41969  2.006     Cr +2.36,+2.36 Ru +0.51,+0.45,-0.44,-0.49,-0.60,-0.61
U-ramping                      -61422.90071  1.315     Cr +2.36,+2.36 Ru +0.02,+0.01,+0.00,+0.02,+0.64,+0.64

Unlike fillings after relaxation of the cell and atoms in r²SCAN+U+D4, polymorph S34. The spin orders are calculated on filling 1
state                      atoms  volume (Å³ an atom)  space group  E (eV)        gap (eV)  moments (μB)
filling 1                  30     10.278               P1           -61426.703    1.387     Cr +2.37,+2.37 Ru +0.02,-0.00,+0.01,+0.02,+0.64,+0.65
filling 2 (stopped short)  30     10.943               P1           -61424.07472  0.964     O |m| 0.00 to 0.19 Cr +2.43,+2.40 Ru +0.84,+1.98,+2.06,+3.20,+0.69,+0.71

The primitive cell to which the supercells and wavevectors below refer, and its spins, polymorph S34
a =   5.7680  -0.0058  -0.0066  (Å; length 5.768)
b =   2.8376   6.4319  -0.0166  (Å; length 7.030)
c =   1.5229   2.5386   8.3007  (Å; length 8.813)
element  fractional position   moment (μB)
Cr       0.6868 0.9810 0.1739  +2.37
Cr       0.1574 0.0117 0.1808  +2.37
Ru       0.7669 0.0083 0.5341  +0.64
Ru       0.0777 0.9829 0.8192  +0.65
The search's lowest state had opposed moments. At least one of them, on Ru, is too small in this relaxed state to count among these spins, so every order below may lie above a state that keeps it.

Collinear spin orders in r²SCAN+U, polymorph S34: the lowest 14 of 42, each against parallel spins in its own supercell (rows of the matrix on the primitive cell)
supercell    spins     above parallel (meV a primitive cell)  gap (eV)
101/011/002  uuuddddu  -183.473                               1.42
101/010/002  udddduuu  -183.191                               1.45
110/020/001  uuuudddd  -182.986                               1.48
200/010/001  udduduud  -182.860                               1.45
100/020/001  ududdudu  -170.628                               1.45
100/010/001  uudd      -170.490                               1.43
100/011/002  uduududd  -170.039                               1.41
100/010/002  uududdud  -169.827                               1.40
100/010/001  udud      -116.846                               1.42
100/020/001  uudddduu  -116.722                               1.44
100/010/002  uduududd  -116.415                               1.41
100/011/002  uududdud  -115.925                               1.41
101/011/002  udududdu  -110.946                               1.42
110/020/001  uduuuddd  -110.820                               1.48

The order that is called the lowest from here on, polymorph S34
uuuddddu in 101/011/002

Heisenberg fit, E = −Σ J s·s′ over pairs of unit spins within 7.0 Å, polymorph S34: 42 orders, rms energy 112.255 meV, rms miss of an order that is left out 2.353 meV
pair   distance (Å)  pairs a cell  J (meV)  error (meV)
Cr–Cr  2.82–2.82     1             -6.311   0.316
Cr–Cr  2.96–2.97     1             -6.893   0.270
Cr–Cr  5.77–5.77     2             -0.009   0.180
Cr–Cr  6.22–6.22     1             0.468    0.242
Cr–Cr  6.65–6.65     1             0.009    0.215
Cr–Ru  3.36–3.38     2             -19.965  0.152
Cr–Ru  3.52–3.53     2             -22.101  0.152
Cr–Ru  5.07–5.08     2             -0.466   0.151
Cr–Ru  5.51–5.52     2             -0.060   0.150
Cr–Ru  5.66–5.67     2             0.117    0.150
Cr–Ru  6.15–6.16     2             -0.115   0.147
Cr–Ru  6.37–6.38     2             0.040    0.144
Cr–Ru  6.40–6.41     2             -0.060   0.144
Cr–Ru  6.47–6.49     2             -0.011   0.142
Ru–Ru  3.25–3.25     1             -0.303   0.269
Ru–Ru  4.36–4.36     1             0.223    0.269
Ru–Ru  5.77–5.77     2             -0.070   0.177
Ru–Ru  6.29–6.29     1             0.365    0.282
Ru–Ru  6.37–6.37     1             -0.102   0.235

Our DFT code, HSE06, polymorph S34, the lowest order, run in supercell 101/011/002
Crystal: 60 atoms, lattice volume = 616.705 Å³
Magnetization: 0.0000 μB (268.0000 up, 268.0000 down)
Absolute magnetization: 16.5745 μB (∫|ρ↑−ρ↓|, with the PAW one-centre terms)
E sigma→0 (E₀):  -122647.184475 eV

Our DFT code, HSE06, polymorph S34, a rival (uudd in 100/010/001), run in supercell 101/011/002
Crystal: 60 atoms, lattice volume = 616.705 Å³
Magnetization: 8.0000 μB (272.0000 up, 264.0000 down)
Absolute magnetization: 16.6492 μB (∫|ρ↑−ρ↓|, with the PAW one-centre terms)
E sigma→0 (E₀):  -122647.131502 eV
